# The removal of an element for F1-3: KTl2Zn12Ag6Au3F36

Its self-consistent runs, the preliminary ones and those for corrections included. Energies and band edges depend on the cutoff and k-points, and different programs and functionals share no zero
| Program | Functional | Cutoff (eV) | Cell | Å³/atom | k-points | Energy (eV) | Pressure (GPa) | Largest force (eV/Å) |
| --- | --- | --- | --- | --- | --- | --- | --- | --- |
| VASP | r2scan+rvv10 (spin) | 500 | Tl2Ag6Zn12Au3F36 | 13.202 | 6 | −689.87771 |  | 0.4590 |
| VASP | r2scan+rvv10 | 600 | Tl2Ag6Zn12Au3F36 | 12.897 | 16 | −689.91651 | 0.046 | 0.0131 |
| VASP | r2scan+rvv10 (spin) | 500 | Tl2Ag6Zn12Au3F36 | 13.089 | 6 | −689.50016 |  | 0.7810 |
| VASP | r2scan+rvv10 (spin) | 600 | Tl2Ag6Zn12Au3F36 | 12.922 | 10 | −689.91444 | −0.049 | 0.0274 |
| VASP | r2scan+rvv10 (spin) | 600 | Tl2Ag6Zn12Au3F36 | 12.910 | 16 | −689.94649 | 0.004 | 0.0034 |
| VASP | r2scan+rvv10 (spin) | 600 | Tl2Ag6Zn12Au3F36 | 12.911 | 16 | −689.94650 | 0.005 | 0.0029 |
| VASP | r2scan+rvv10 (spin) | 500 | Tl2Ag6Zn12Au3F36 | 12.897 | 10 | −689.95011 |  | 0.0350 |
| VASP | r2scan+rvv10 | 500 | Tl2Ag6Zn12Au3F36 | 12.897 | 10 | −689.93520 |  | 0.0345 |
| VASP | r2scan+rvv10 (spin) | 500 | Tl2Ag6Zn12Au3F36 | 12.897 | 10 | −689.95011 |  | 0.0348 |
| VASP | r2scan+rvv10 (spin) | 500 | Tl2Ag6Zn12Au3F36 | 12.897 | 10 | −689.95008 |  | 0.0349 |
| VASP | r2scan+rvv10 (spin) | 500 | Tl2Ag6Zn12Au3F36 | 12.897 | 10 | −689.95009 |  | 0.0347 |
| VASP | r2scan+rvv10 (spin) | 500 | Tl2Ag6Zn12Au3F36 | 12.897 | 10 | −689.95012 |  | 0.0343 |
| VASP | r2scan+rvv10 (spin) | 500 | Tl2Ag6Zn12Au3F36 | 12.897 | 10 | −689.95010 |  | 0.0348 |
| VASP | r2scan+rvv10 (spin) | 500 | Tl2Ag6Zn12Au3F36 | 12.910 | 10 | −689.97302 |  | 0.0370 |
| VASP | r2scan+rvv10 | 500 | Tl2Ag6Zn12Au3F36 | 12.910 | 10 | −689.95806 |  | 0.0376 |
| VASP | r2scan+rvv10 (spin) | 500 | Tl2Ag6Zn12Au3F36 | 12.910 | 10 | −689.97300 |  | 0.0381 |
| VASP | r2scan+rvv10 (spin) | 500 | Tl2Ag6Zn12Au3F36 | 12.910 | 10 | −689.97301 |  | 0.0392 |
| VASP | r2scan+rvv10 (spin) | 500 | Tl2Ag6Zn12Au3F36 | 12.910 | 10 | −689.97302 |  | 0.0378 |
| VASP | r2scan+rvv10 (spin) | 500 | Tl2Ag6Zn12Au3F36 | 12.910 | 10 | −689.97302 |  | 0.0373 |
| VASP | r2scan+rvv10 (spin) | 500 | Tl2Ag6Zn12Au3F36 | 12.910 | 10 | −689.97303 |  | 0.0374 |
| VASP | r2scan+rvv10 | 600 | Tl2Ag6Zn12Au3F36 | 12.902 | 42 | −689.92116 | −0.003 | 0.0140 |
| VASP | r2scan+rvv10 (spin) | 500 | Zn2F4 | 11.515 | 15 | −43.90478 |  | 0.0088 |
| VASP | r2scan+rvv10 | 600 | Zn2F4 | 11.451 | 12 | −43.88317 | −0.113 | 0.0015 |
| VASP | r2scan+rvv10 | 600 | Zn2F4 | 11.451 | 42 | −43.88317 | −0.083 | 0.0017 |
| VASP | r2scan+rvv10 (spin) | 500 | Tl4Ag8F20 | 13.678 | 8 | −469.06213 |  | 0.0756 |
| VASP | r2scan+rvv10 | 600 | Tl4Ag8F20 | 13.408 | 8 | −469.18582 | −0.019 | 0.0044 |
| VASP | r2scan+rvv10 | 600 | Tl4Ag8F20 | 13.408 | 22 | −469.18311 | −0.039 | 0.0040 |
| VASP | r2scan+rvv10 | 600 | Tl4Ag8F20 | 13.408 | 16 | −469.18310 | −0.041 | 0.0040 |
| VASP | r2scan+rvv10 (spin) | 500 | Zn2Ag2F6 | 12.443 | 10 | −91.80121 |  | 0.0285 |
| VASP | r2scan+rvv10 | 600 | Zn2Ag2F6 | 12.251 | 6 | −91.81609 | −0.014 | 0.0110 |
| VASP | r2scan+rvv10 | 600 | Zn2Ag2F6 | 12.251 | 28 | −91.81683 | −0.016 | 0.0111 |
| VASP | r2scan+rvv10 | 600 | Tl2Ag6Zn12Au3F36 | 12.902 | 42 | −689.92112 | 0.047 | 0.0178 |
